# Powder patterns and thermal motion: La2CeZn3Pb3Br21, polymorph S556

DFT here is VASP in r²SCAN+rVV10.

The nominal charges in La2CeZn3Pb3Br21 are La +3, Ce +3, Zn +2, Pb +2 and Br -1.

Conventional cell of polymorph S556 at 300 K, from DFT's static cell and the learned potential's expansion by zero-point and thermal motion together
| Space group | a (Å) | b | c | α (°) | β | γ |
| --- | --- | --- | --- | --- | --- | --- |
| P1 | 10.413 | 12.869 | 15.816 | 66.3 | 73.7 | 85.7 |

Its highest X-ray peaks from 2θ = 3.1° to 70°, simulated for a wavelength of 1.5406 Å and lines 0.12° wide, each given by the reflection that adds the most at its top, and how far the learned potential's own cell would shift that
| h k l | d (Å) | 2θ (°) | Peak's height (highest = 100) | Shift in 2θ (°) |
| --- | --- | --- | --- | --- |
| 0 1 1 | 11.534 | 7.66 | 56 | 0.05 |
| 0 2 −1 | 4.784 | 18.53 | 100 | 0.11 |
| −2 1 3 | 3.142 | 28.38 | 62 | 0.16 |
| 2 −4 0 | 2.585 | 34.67 | 56 | 0.19 |
| 0 5 2 | 2.561 | 35.01 | 55 | 0.22 |
| 4 1 0 | 2.421 | 37.10 | 76 | 0.20 |

Mean square displacements in S556 at 300 K, in the learned potential (Å²)
| Zn | Br | La | Ce | Pb |
| --- | --- | --- | --- | --- |
| 0.0248 | 0.0244 | 0.0164 | 0.0190 | 0.0273 |

Limits and warnings
Texture, absorption, anomalous scattering and diffuse scattering are left out.
The neutron pattern is the nuclei's alone, with no magnetic lines.
With the force constants interpolated between the supercell's own wave vectors, S556 has imaginary modes down to 0.14i THz, which are left out of any sum that meets them. At q = (0, 0, 1/4) in the conventional cell's reciprocal axes, interpolation gives 0.14i THz, and a supercell that holds that wave vector gives 0.21 THz. So that mode is an artefact of the interpolation.
In S556 44% of the rms force at 600 K isn't harmonic, so its values at that temperature and above are rough.
For Ce in S556 59% of the rms force isn't harmonic at 300 K, so that element's motion is rough from there.
No separate long-range electric term is added to the phonons, so the splitting of longitudinal from transverse optical modes is missing at Γ and rough near it.
